# A shear to the peak of the stress for S235: Fr5Hg

Its self-consistent runs, the preliminary ones and those for corrections included. Energies and band edges depend on the cutoff and k-points, and different programs and functionals share no zero
| Program | Functional | Cutoff (eV) | Cell | Å³/atom | k-points | Energy (eV) | Pressure (GPa) | Largest force (eV/Å) |
| --- | --- | --- | --- | --- | --- | --- | --- | --- |
| Our DFT code | r2scan+rvv10 | 500 | Fr10Hg2 | 87.534 | 22 | −174857.79981 | −0.010 | 0.0020 |
| Our DFT code | r2scan+rvv10 | 500 | Fr10Hg2 | 87.534 | 22 | −174857.78572 | 0.004 | 0.0055 |
| Our DFT code | r2scan+rvv10 | 500 | Fr10Hg2 | 87.534 | 51 | −174857.75728 | 0.005 | 0.0082 |
| Our DFT code | r2scan+rvv10 | 500 | Fr10Hg2 | 87.534 | 50 | −174857.77327 | −0.002 | 0.0004 |
| Our DFT code | r2scan+rvv10 | 500 | Fr10Hg2 | 88.410 | 50 | −174857.77151 | −0.031 | 0.0002 |
| Our DFT code | r2scan+rvv10 | 500 | Fr10Hg2 | 88.410 | 50 | −174857.77134 | −0.027 | 0.0007 |
| Our DFT code | r2scan+rvv10 | 500 | Fr10Hg2 | 88.410 | 50 | −174857.77259 | −0.025 | 0.0002 |
| Our DFT code | r2scan+rvv10 | 500 | Fr10Hg2 | 87.534 | 50 | −174857.77280 | −0.002 | 0.0003 |
| Our DFT code | r2scan+rvv10 | 500 | Fr10Hg2 | 87.534 | 50 | −174857.77353 | −0.002 | 0.0004 |
| Our DFT code | r2scan+rvv10 | 500 | Fr10Hg2 | 87.498 | 50 | −174857.77440 | 0.001 | 0.0004 |
| Our DFT code | r2scan+rvv10 | 500 | Fr10Hg2 | 87.529 | 50 | −174857.77441 | −0.000 | 0.0022 |
| Our DFT code | r2scan+rvv10 | 500 | Fr10Hg2 | 87.445 | 50 | −174857.75963 | 0.016 | 0.0004 |
| Our DFT code | r2scan+rvv10 | 500 | Fr10Hg2 | 88.235 | 50 | −174857.76260 | −0.007 | 0.0011 |
| Our DFT code | r2scan+rvv10 | 500 | Fr10Hg2 | 88.217 | 50 | −174857.76419 | −0.008 | 0.0018 |
| Our DFT code | r2scan+rvv10 | 500 | Fr10Hg2 | 87.984 | 50 | −174857.76599 | −0.007 | 0.0008 |
| Our DFT code | r2scan+rvv10 | 500 | Fr10Hg2 | 87.631 | 50 | −174857.76596 | 0.001 | 0.0008 |
| Our DFT code | r2scan+rvv10 | 500 | Fr10Hg2 | 87.681 | 50 | −174857.76606 | 0.000 | 0.0008 |
| Our DFT code | r2scan+rvv10 | 500 | Fr10Hg2 | 87.879 | 50 | −174857.74489 | 0.003 | 0.0003 |
| Our DFT code | r2scan+rvv10 | 500 | Fr10Hg2 | 87.757 | 50 | −174857.74567 | 0.005 | 0.0005 |
| Our DFT code | r2scan+rvv10 | 500 | Fr10Hg2 | 87.925 | 50 | −174857.74560 | 0.001 | 0.0005 |
| Our DFT code | r2scan+rvv10 | 500 | Fr10Hg2 | 87.979 | 50 | −174857.74571 | −0.000 | 0.0004 |
| Our DFT code | r2scan+rvv10 | 500 | Fr10Hg2 | 88.229 | 50 | −174857.73476 | −0.001 | 0.0008 |
| Our DFT code | r2scan+rvv10 | 500 | Fr10Hg2 | 88.152 | 50 | −174857.73909 | −0.001 | 0.0002 |
| Our DFT code | r2scan+rvv10 | 500 | Fr10Hg2 | 88.068 | 50 | −174857.74092 | −0.001 | 0.0004 |
| Our DFT code | r2scan+rvv10 | 500 | Fr10Hg2 | 88.067 | 50 | −174857.74137 | −0.001 | 0.0017 |
| Our DFT code | r2scan+rvv10 | 500 | Fr10Hg2 | 88.052 | 50 | −174857.74134 | 0.002 | 0.0002 |
| Our DFT code | r2scan+rvv10 | 500 | Fr10Hg2 | 88.097 | 50 | −174857.74145 | −0.000 | 0.0008 |
